# A shear to the peak of the stress for F1-1: Sr2SnB12O21

Its self-consistent runs. A gap that is reported also takes in k-points off these meshes
| Program | Functional | Cutoff (eV) | Cell | Å³/atom | k-points | Energy (eV) | Band edges on its mesh (eV) | Pressure (GPa) | Largest force (eV/Å) |
| --- | --- | --- | --- | --- | --- | --- | --- | --- | --- |
| Our DFT code | r2scan+rvv10 | 500 | Sr2Sn1B12O21 | 8.417 | 37 | −26997.42479 | 8.0910 13.1510 | −0.161 | 0.0015 |
| Our DFT code | r2scan+rvv10 | 500 | Sr2Sn1B12O21 | 8.502 | 37 | −26997.39189 | 7.9106 12.9815 | −1.828 | 0.0007 |
| Our DFT code | r2scan+rvv10 | 500 | Sr2Sn1B12O21 | 8.502 | 37 | −26997.39069 | 7.9247 12.9800 | −1.968 | 0.0008 |
| Our DFT code | r2scan+rvv10 | 500 | Sr2Sn1B12O21 | 8.502 | 37 | −26997.38595 | 7.9181 12.9598 | −1.652 | 0.0017 |
| Our DFT code | r2scan+rvv10 | 500 | Sr2Sn1B12O21 | 8.417 | 37 | −26997.41417 | 8.0963 13.1448 | −0.312 | 0.0017 |
| Our DFT code | r2scan+rvv10 | 500 | Sr2Sn1B12O21 | 8.417 | 37 | −26997.41624 | 8.0902 13.1736 | −0.056 | 0.0008 |
| Our DFT code | r2scan+rvv10 | 500 | Sr2Sn1B12O21 | 8.407 | 37 | −26997.42575 | 8.1148 13.1743 | 0.012 | 0.0009 |
| Our DFT code | r2scan+rvv10 | 500 | Sr2Sn1B12O21 | 8.408 | 37 | −26997.42575 | 8.1131 13.1727 | −0.009 | 0.0019 |
| Our DFT code | r2scan+rvv10 | 500 | Sr2Sn1B12O21 | 8.378 | 37 | −26997.11885 | 8.2236 13.2546 | 0.434 | 0.0009 |
| Our DFT code | r2scan+rvv10 | 500 | Sr2Sn1B12O21 | 8.395 | 37 | −26997.12232 | 8.1830 13.2138 | 0.133 | 0.0023 |
| Our DFT code | r2scan+rvv10 | 500 | Sr2Sn1B12O21 | 8.400 | 37 | −26997.12255 | 8.1715 13.2031 | 0.030 | 0.0003 |
| Our DFT code | r2scan+rvv10 | 500 | Sr2Sn1B12O21 | 8.391 | 37 | −26996.15800 | 8.2708 13.2237 | 0.741 | 0.0074 |
| Our DFT code | r2scan+rvv10 | 500 | Sr2Sn1B12O21 | 8.431 | 37 | −26996.16427 | 8.1784 13.1377 | 0.018 | 0.0044 |
| Our DFT code | r2scan+rvv10 | 500 | Sr2Sn1B12O21 | 8.461 | 37 | −26994.66919 | 8.1567 13.1138 | 2.746 | 0.0066 |
| Our DFT code | r2scan+rvv10 | 500 | Sr2Sn1B12O21 | 8.611 | 37 | −26994.91531 | 7.8541 13.0615 | 2.700 | 0.0042 |
| Our DFT code | r2scan+rvv10 | 500 | Sr2Sn1B12O21 | 8.917 | 37 | −26995.15611 | 7.2774 12.5381 | −0.657 | 0.0081 |
| Our DFT code | r2scan+rvv10 | 500 | Sr2Sn1B12O21 | 8.889 | 37 | −26995.17359 | 7.3354 12.6043 | −0.157 | 0.0079 |
| Our DFT code | r2scan+rvv10 | 500 | Sr2Sn1B12O21 | 8.885 | 37 | −26995.18173 | 7.3447 12.6166 | 0.059 | 0.0104 |
| Our DFT code | r2scan+rvv10 | 500 | Sr2Sn1B12O21 | 8.891 | 37 | −26995.18467 | 7.3312 12.6035 | 0.045 | 0.0117 |
| Our DFT code | r2scan+rvv10 | 500 | Sr2Sn1B12O21 | 8.901 | 37 | −26995.27447 | 7.3179 12.4053 | 0.952 | 0.0060 |
| Our DFT code | r2scan+rvv10 | 500 | Sr2Sn1B12O21 | 9.127 | 37 | −26995.34509 | 6.7208 11.7960 | −0.715 | 0.0096 |
| Our DFT code | r2scan+rvv10 | 500 | Sr2Sn1B12O21 | 9.025 | 37 | −26995.34159 | 6.9408 12.0064 | 0.334 | 0.0093 |
| Our DFT code | r2scan+rvv10 | 500 | Sr2Sn1B12O21 | 9.062 | 37 | −26995.35874 | 6.8518 11.9162 | 0.013 | 0.0032 |
| Our DFT code | r2scan+rvv10 | 500 | Sr2Sn1B12O21 | 9.064 | 37 | −26995.35927 | 6.8458 11.9077 | 0.003 | 0.0064 |
| Our DFT code | r2scan+rvv10 | 500 | Sr2Sn1B12O21 | 8.415 | 37 | −26996.71974 | 8.1731 13.1740 | −0.093 | 0.0038 |
| Our DFT code | r2scan+rvv10 | 500 | Sr2Sn1B12O21 | 8.410 | 37 | −26996.71975 | 8.1843 13.1843 | 0.001 | 0.0061 |
| Our DFT code | r2scan+rvv10 | 500 | Sr2Sn1B12O21 | 8.446 | 37 | −26995.46985 | 8.1838 13.0995 | 0.468 | 0.0072 |
| Our DFT code | r2scan+rvv10 | 500 | Sr2Sn1B12O21 | 8.471 | 37 | −26995.47786 | 8.1236 13.0397 | 0.102 | 0.0100 |
| Our DFT code | r2scan+rvv10 | 500 | Sr2Sn1B12O21 | 8.478 | 37 | −26995.48080 | 8.1073 13.0223 | −0.012 | 0.0059 |
| Our DFT code | r2scan+rvv10 | 500 | Sr2Sn1B12O21 | 8.454 | 37 | −26995.83688 | 8.1447 13.0798 | −0.084 | 0.0037 |
| Our DFT code | r2scan+rvv10 | 500 | Sr2Sn1B12O21 | 8.502 | 37 | −26995.10507 | 8.0639 12.9762 | 0.467 | 0.0107 |
| Our DFT code | r2scan+rvv10 | 500 | Sr2Sn1B12O21 | 8.531 | 37 | −26995.12788 | 7.9758 12.9530 | 1.273 | 0.0119 |
| Our DFT code | r2scan+rvv10 | 500 | Sr2Sn1B12O21 | 8.794 | 37 | −26995.34996 | 7.4673 12.6948 | −0.102 | 0.0038 |
| Our DFT code | r2scan+rvv10 | 500 | Sr2Sn1B12O21 | 8.920 | 37 | −26995.36974 | 7.2621 12.5258 | −1.017 | 0.0081 |
| Our DFT code | r2scan+rvv10 | 500 | Sr2Sn1B12O21 | 8.816 | 37 | −26995.37677 | 7.4439 12.7030 | −0.151 | 0.0051 |
| Our DFT code | r2scan+rvv10 | 500 | Sr2Sn1B12O21 | 8.780 | 37 | −26995.36623 | 7.5178 12.7738 | 0.315 | 0.0079 |
| Our DFT code | r2scan+rvv10 | 500 | Sr2Sn1B12O21 | 8.802 | 37 | −26995.37155 | 7.4776 12.7369 | 0.065 | 0.0083 |
| Our DFT code | r2scan+rvv10 | 500 | Sr2Sn1B12O21 | 8.806 | 37 | −26995.37141 | 7.4706 12.7290 | −0.038 | 0.0124 |
